# Local structure and the atoms' vibrations: Si3SnGeO9, polymorph S736

The nominal charges in Si3SnGeO9 are Si +4, Sn +2, Ge +4 and O -2.

Local structure and the atoms' vibrations of polymorph S736: near contacts, from the learned potential's harmonic phonons
| Pair | Contacts in the primitive cell | Mean length (Å) | Static variance (Å²) | Thermal σ² at 20 K (Å²) | At 300 K | Range of lengths (Å) | Range of σ² at 300 K |
| --- | --- | --- | --- | --- | --- | --- | --- |
| Si–O | 24 | 1.613 | 0.0001 | 0.0017 | 0.0018 | 1.588 to 1.628 | 0.0017 to 0.0019 |
| Ge–O | 8 | 1.735 | 0.0000 | 0.0016 | 0.0018 | 1.731 to 1.741 | 0.0018 to 0.0019 |
| Sn–O | 6 | 2.165 | 0.0119 | 0.0029 | 0.0053 | 2.018 to 2.279 | 0.0027 to 0.0076 |

The atoms' vibrations in S736, where β is the reduced partition function ratio for a nominal isotope one unit heavier than the element's mean mass
| Element | Kinetic energy at 300 K (meV) | Mean force constant (N/m) | 1000 ln β per mass unit at 300 K | At 600 K |
| --- | --- | --- | --- | --- |
| O | 61.78 | 375 | 52.35 | 15.53 |
| Si | 66.95 | 795 | 37.47 | 11.03 |
| Ge | 48.56 | 649 | 5.14 | 1.42 |
| Sn | 40.56 | 177 | 0.58 | 0.15 |

Limits and warnings
The motion is harmonic, so the peaks are symmetric. These values have no error bar of their own.
With the force constants interpolated between the supercell's own wave vectors, S736 has imaginary modes down to 0.15i THz, which are left out of any sum that meets them. At q = (1/15, 1/30, −1/10) in the conventional cell's reciprocal axes, interpolation gives 0.15i THz, and a supercell that holds that wave vector gives 0.34 THz. So that mode is an artefact of the interpolation.
No separate long-range electric term is added to the phonons, so the splitting of longitudinal from transverse optical modes is missing at Γ and rough near it.

Wall time and hardware
The phonons, the pair distributions and the neutron spectra together, in the learned potential, for S736 (28 atoms in the cell): 47 s on one H100 and 20 CPU cores, both shared with up to five other calculations.
